# The insertion of one atom for F1-1: LiScAlPbBr9

Its self-consistent runs, the preliminary ones and those for corrections included. Energies and band edges depend on the cutoff and k-points, and different programs and functionals share no zero
| Program | Functional | Cutoff (eV) | Cell | Å³/atom | k-points | Energy (eV) | Pressure (GPa) | Largest force (eV/Å) |
| --- | --- | --- | --- | --- | --- | --- | --- | --- |
| VASP | r2scan+rvv10 | 600 | Li3Pb2Sc2Al2Br18 | 29.705 | 5 | −438.26626 | 0.386 | 0.4198 |
| VASP | r2scan+rvv10 (spin) | 600 | Li3Pb2Sc2Al2Br18 | 29.705 | 5 | −438.44734 | 0.427 | 0.6842 |
| VASP | r2scan+rvv10 (spin) | 600 | Li3Pb2Sc2Al2Br18 | 29.705 | 5 | −438.44897 | 0.427 | 0.7353 |
| VASP | r2scan+rvv10 (spin) | 600 | Li3Pb2Sc2Al2Br18 | 30.128 | 5 | −438.71248 | −0.030 | 0.0193 |
| VASP | r2scan+rvv10 | 600 | Li3Pb2Sc2Al2Br18 | 30.121 | 5 | −438.18719 | 0.411 | 0.5442 |
| VASP | r2scan+rvv10 (spin) | 600 | Li3Pb2Sc2Al2Br18 | 30.121 | 5 | −438.39379 | 0.424 | 0.9120 |
| VASP | r2scan+rvv10 (spin) | 600 | Li3Pb2Sc2Al2Br18 | 30.121 | 5 | −438.39379 | 0.425 | 0.9112 |
| VASP | r2scan+rvv10 (spin) | 600 | Li3Pb2Sc2Al2Br18 | 30.728 | 5 | −438.45857 | 0.010 | 0.0199 |
| VASP | r2scan+rvv10 (spin) | 600 | Li3Pb2Sc2Al2Br18 | 30.059 | 5 | −438.71323 | 0.003 | 0.0184 |
| VASP | r2scan+rvv10 (spin) | 600 | Li3Pb2Sc2Al2Br18 | 30.059 | 10 | −438.71726 | −0.009 | 0.0183 |
| VASP | r2scan+rvv10 | 600 | Li2Pb2Sc2Al2Br18 | 30.978 | 5 | −433.96012 | −0.006 | 0.0141 |
| VASP | r2scan+rvv10 | 600 | Li2Pb2Sc2Al2Br18 | 30.978 | 10 | −433.96317 | 0.003 | 0.0141 |
| VASP | r2scan+rvv10 (spin) | 600 | Li3Pb2Sc2Al2Br18 | 30.059 | 10 | −438.71726 | −0.014 | 0.0183 |
